# Tests for magnetic moments: BaEuZnBr6

The nominal charges in BaEuZnBr6 are Ba +2, Eu +2, Zn +2 and Br -1.

Our DFT code, spin-polarised r²SCAN+U with U in eV of Eu 2.85 (matched to HSE06), polymorph F1 (state S2), seeded moments: free atoms (some lines and columns)
Crystal: 36 atoms, lattice volume = 1165.884 Å³
Starting moments: Σ|m| = 28 μB on 4 of 36 sites
SCF iter   1: F=-139343.321229 eV  dr2=6.28e1  M=28.000 μB ∫|m|=29.411 μB
SCF iter   2: F=-139365.589862 eV  dr2=2.31e1  M=28.000 μB ∫|m|=28.887 μB
SCF iter   9: F=-139380.177373 eV  dr2=8.54e-4  M=28.000 μB ∫|m|=28.589 μB
SCF iter  16: F=-139380.180523 eV  dr2=8.61e-8  M=28.000 μB ∫|m|=28.597 μB
SCF converged after 16 iterations
Magnetization: 28.0000 μB (176.0000 up, 148.0000 down)
Absolute magnetization: 28.5944 μB (∫|ρ↑−ρ↓|, with the PAW one-centre terms)
E sigma→0 (E₀):  -139380.180523 eV

Our DFT code, spin-polarised r²SCAN+U with U in eV of Eu 2.85 (matched to HSE06), polymorph F1 (state S2), seeded moments: nominal charges (some lines and columns)
Crystal: 36 atoms, lattice volume = 1165.884 Å³
Starting moments: Σ|m| = 26.6 μB on 4 of 36 sites
SCF iter   1: dr2=6.28e1  M=28.000 μB ∫|m|=29.335 μB
SCF iter   2: dr2=2.30e1  M=28.000 μB ∫|m|=28.882 μB
SCF iter   8: dr2=5.33e-3  M=28.000 μB ∫|m|=28.577 μB
SCF iter  14: F=-139380.180520 eV  dr2=1.36e-5  M=28.000 μB ∫|m|=28.597 μB
SCF converged after 14 iterations
Magnetization: 28.0000 μB (176.0000 up, 148.0000 down)
Absolute magnetization: 28.5945 μB (∫|ρ↑−ρ↓|, with the PAW one-centre terms)
E sigma→0 (E₀):  -139380.180520 eV

Our DFT code, spin-polarised r²SCAN+U with U in eV of Eu 2.85 (matched to HSE06), polymorph F1 (state S2), seeded moments: last state (some lines and columns)
Crystal: 36 atoms, lattice volume = 1165.884 Å³
Starting moments: Σ|m| = 27.92 μB on 4 of 36 sites
SCF iter   1: dr2=6.28e1  M=28.000 μB ∫|m|=29.408 μB
SCF iter   2: dr2=2.30e1  M=28.000 μB ∫|m|=28.888 μB
SCF iter   8: dr2=4.75e-3  M=28.000 μB ∫|m|=28.575 μB
SCF iter  14: F=-139380.180522 eV  dr2=1.83e-6  M=28.000 μB ∫|m|=28.597 μB
SCF converged after 14 iterations
Magnetization: 28.0000 μB (176.0000 up, 148.0000 down)
Absolute magnetization: 28.5942 μB (∫|ρ↑−ρ↓|, with the PAW one-centre terms)
E sigma→0 (E₀):  -139380.180522 eV

Our DFT code, spin-polarised r²SCAN+U with U in eV of Eu 2.85 (matched to HSE06), polymorph S326, seeded moments: free atoms (some lines and columns)
Crystal: 18 atoms, lattice volume = 540.251 Å³
Starting moments: Σ|m| = 14 μB on 2 of 18 sites
SCF iter   1: F=-69679.135181 eV  dr2=2.07e1  M=14.000 μB ∫|m|=14.755 μB
SCF iter   2: F=-69685.070467 eV  dr2=7.92e0  M=14.000 μB ∫|m|=14.453 μB
SCF iter   7: F=-69689.800381 eV  dr2=4.28e-3  M=14.000 μB ∫|m|=14.313 μB
SCF iter  13: F=-69689.809707 eV  dr2=1.33e-6  M=14.000 μB ∫|m|=14.307 μB
SCF converged after 13 iterations
Magnetization: 14.0000 μB (88.0000 up, 74.0000 down)
Absolute magnetization: 14.3047 μB (∫|ρ↑−ρ↓|, with the PAW one-centre terms)
E sigma→0 (E₀):  -69689.809707 eV

Our DFT code, spin-polarised r²SCAN+U with U in eV of Eu 2.85 (matched to HSE06), polymorph S326, seeded moments: nominal charges (some lines and columns)
Crystal: 18 atoms, lattice volume = 540.251 Å³
Starting moments: Σ|m| = 13.3 μB on 2 of 18 sites
SCF iter   1: dr2=2.07e1  M=14.000 μB ∫|m|=14.713 μB
SCF iter   2: dr2=7.89e0  M=14.000 μB ∫|m|=14.450 μB
SCF iter   8: dr2=1.26e-3  M=14.000 μB ∫|m|=14.302 μB
SCF iter  14: F=-69689.809706 eV  dr2=1.18e-6  M=14.000 μB ∫|m|=14.307 μB
SCF converged after 14 iterations
Magnetization: 14.0000 μB (88.0000 up, 74.0000 down)
Absolute magnetization: 14.3046 μB (∫|ρ↑−ρ↓|, with the PAW one-centre terms)
E sigma→0 (E₀):  -69689.809706 eV

Our DFT code, spin-polarised r²SCAN+U with U in eV of Eu 2.85 (matched to HSE06), polymorph S326, seeded moments: last state (some lines and columns)
Crystal: 18 atoms, lattice volume = 540.251 Å³
Starting moments: Σ|m| = 13.96 μB on 2 of 18 sites
SCF iter   1: dr2=2.07e1  M=14.000 μB ∫|m|=14.753 μB
SCF iter   2: dr2=7.92e0  M=14.000 μB ∫|m|=14.453 μB
SCF iter   8: dr2=1.13e-3  M=14.000 μB ∫|m|=14.301 μB
SCF iter  15: F=-69689.809707 eV  dr2=3.93e-8  M=14.000 μB ∫|m|=14.307 μB
SCF converged after 15 iterations
Magnetization: 14.0000 μB (88.0000 up, 74.0000 down)
Absolute magnetization: 14.3047 μB (∫|ρ↑−ρ↓|, with the PAW one-centre terms)
E sigma→0 (E₀):  -69689.809707 eV

Our DFT code, spin-polarised r²SCAN+U with U in eV of Eu 2.83 (matched to HSE06), polymorph F2 (state F2-1), seeded moments: free atoms (some lines and columns)
Crystal: 36 atoms, lattice volume = 1166.565 Å³
Starting moments: Σ|m| = 28 μB on 4 of 36 sites
SCF iter   1: F=-139064.857207 eV  dr2=3.50e2  M=27.205 μB ∫|m|=28.500 μB
SCF iter   2: F=-139252.026077 eV  dr2=1.43e2  M=25.507 μB ∫|m|=26.883 μB
SCF iter  35: F=-139218.039233 eV  dr2=1.65e2  M=25.031 μB ∫|m|=25.843 μB
SCF iter  69: F=-139380.066608 eV  dr2=1.66e-5  M=28.000 μB ∫|m|=28.596 μB
SCF converged after 69 iterations
Magnetization: 28.0000 μB (176.0000 up, 148.0000 down)
Absolute magnetization: 28.5932 μB (∫|ρ↑−ρ↓|, with the PAW one-centre terms)
E sigma→0 (E₀):  -139380.066608 eV

Our DFT code, spin-polarised r²SCAN+U with U in eV of Eu 2.83 (matched to HSE06), polymorph F2 (state F2-1), seeded moments: nominal charges (some lines and columns)
Crystal: 36 atoms, lattice volume = 1166.565 Å³
Starting moments: Σ|m| = 26.6 μB on 4 of 36 sites
SCF iter   1: dr2=3.58e2  M=27.082 μB ∫|m|=28.354 μB
SCF iter   2: dr2=1.88e2  M=27.492 μB ∫|m|=28.780 μB
SCF iter  15: F=-139378.907202 eV  dr2=1.85e0  M=28.000 μB ∫|m|=28.639 μB
SCF iter  28: F=-139380.066609 eV  dr2=1.42e-5  M=28.000 μB ∫|m|=28.596 μB
SCF converged after 28 iterations
Magnetization: 28.0000 μB (176.0000 up, 148.0000 down)
Absolute magnetization: 28.5932 μB (∫|ρ↑−ρ↓|, with the PAW one-centre terms)
E sigma→0 (E₀):  -139380.066609 eV

Our DFT code, spin-polarised r²SCAN+U with U in eV of Eu 2.83 (matched to HSE06), polymorph F2 (state F2-1), seeded moments: last state (some lines and columns)
Crystal: 36 atoms, lattice volume = 1166.565 Å³
Starting moments: Σ|m| = 27.92 μB on 4 of 36 sites
SCF iter   1: dr2=3.06e2  M=27.897 μB ∫|m|=28.998 μB
SCF iter   2: dr2=1.97e2  M=27.719 μB ∫|m|=28.698 μB
SCF iter  25: F=-139375.487071 eV  dr2=5.10e0  M=28.000 μB ∫|m|=28.760 μB
SCF iter  49: F=-139380.066615 eV  dr2=4.44e-7  M=28.000 μB ∫|m|=28.596 μB
SCF converged after 49 iterations
Magnetization: 28.0000 μB (176.0000 up, 148.0000 down)
Absolute magnetization: 28.5930 μB (∫|ρ↑−ρ↓|, with the PAW one-centre terms)
E sigma→0 (E₀):  -139380.066615 eV

Our DFT code, spin-polarised r²SCAN+U with U in eV of Eu 2.83 (matched to HSE06), polymorph F3 (state F3-1), seeded moments: free atoms (some lines and columns)
Crystal: 36 atoms, lattice volume = 1158.873 Å³
Starting moments: Σ|m| = 28 μB on 4 of 36 sites
SCF iter   1: F=-139071.984579 eV  dr2=3.43e2  M=27.294 μB ∫|m|=28.508 μB
SCF iter   2: F=-139242.837660 eV  dr2=1.52e2  M=25.287 μB ∫|m|=26.665 μB
SCF iter  22: F=-139369.742087 eV  dr2=7.07e0  M=26.789 μB ∫|m|=27.422 μB
SCF iter  42: F=-139379.980760 eV  dr2=2.72e-6  M=28.000 μB ∫|m|=28.590 μB
SCF converged after 42 iterations
Magnetization: 28.0000 μB (176.0000 up, 148.0000 down)
Absolute magnetization: 28.5874 μB (∫|ρ↑−ρ↓|, with the PAW one-centre terms)
E sigma→0 (E₀):  -139379.980760 eV

Our DFT code, spin-polarised r²SCAN+U with U in eV of Eu 2.83 (matched to HSE06), polymorph F3 (state F3-1), seeded moments: nominal charges (some lines and columns)
Crystal: 36 atoms, lattice volume = 1158.873 Å³
Starting moments: Σ|m| = 26.6 μB on 4 of 36 sites
SCF iter   1: dr2=3.51e2  M=27.163 μB ∫|m|=28.345 μB
SCF iter   2: dr2=1.51e2  M=25.332 μB ∫|m|=26.709 μB
SCF iter  16: F=-139378.119227 eV  dr2=2.75e0  M=28.000 μB ∫|m|=28.684 μB
SCF iter  31: F=-139379.980755 eV  dr2=8.36e-6  M=28.000 μB ∫|m|=28.590 μB
SCF converged after 31 iterations
Magnetization: 28.0000 μB (176.0000 up, 148.0000 down)
Absolute magnetization: 28.5876 μB (∫|ρ↑−ρ↓|, with the PAW one-centre terms)
E sigma→0 (E₀):  -139379.980755 eV

Our DFT code, spin-polarised r²SCAN+U with U in eV of Eu 2.83 (matched to HSE06), polymorph F3 (state F3-1), seeded moments: last state (some lines and columns)
Crystal: 36 atoms, lattice volume = 1158.873 Å³
Starting moments: Σ|m| = 27.92 μB on 4 of 36 sites
SCF iter   1: dr2=2.95e2  M=27.960 μB ∫|m|=29.027 μB
SCF iter   2: dr2=1.37e2  M=25.378 μB ∫|m|=27.012 μB
SCF iter  37: F=-139297.032890 eV  dr2=8.95e1  M=27.268 μB ∫|m|=27.826 μB
SCF iter  72: F=-139379.980756 eV  dr2=9.02e-6  M=28.000 μB ∫|m|=28.590 μB
SCF converged after 72 iterations
Magnetization: 28.0000 μB (176.0000 up, 148.0000 down)
Absolute magnetization: 28.5877 μB (∫|ρ↑−ρ↓|, with the PAW one-centre terms)
E sigma→0 (E₀):  -139379.980756 eV

Our DFT code, spin-polarised r²SCAN+U with U in eV of Eu 2.83 (matched to HSE06), polymorph S268, seeded moments: free atoms (some lines and columns)
Crystal: 54 atoms, lattice volume = 1750.842 Å³
Starting moments: Σ|m| = 42 μB on 6 of 54 sites
SCF iter   1: F=-209034.610625 eV  dr2=6.76e1  M=42.000 μB ∫|m|=44.187 μB
SCF iter   2: F=-209054.794910 eV  dr2=2.52e1  M=42.000 μB ∫|m|=43.341 μB
SCF iter   8: F=-209069.958386 eV  dr2=4.44e-3  M=42.000 μB ∫|m|=42.892 μB
SCF iter  14: F=-209069.967447 eV  dr2=1.09e-6  M=42.000 μB ∫|m|=42.913 μB
SCF converged after 14 iterations
Magnetization: 42.0000 μB (264.0000 up, 222.0000 down)
Absolute magnetization: 42.9087 μB (∫|ρ↑−ρ↓|, with the PAW one-centre terms)
E sigma→0 (E₀):  -209069.967447 eV

Our DFT code, spin-polarised r²SCAN+U with U in eV of Eu 2.83 (matched to HSE06), polymorph S268, seeded moments: nominal charges (some lines and columns)
Crystal: 54 atoms, lattice volume = 1750.842 Å³
Starting moments: Σ|m| = 39.9 μB on 6 of 54 sites
SCF iter   1: dr2=6.86e1  M=42.000 μB ∫|m|=43.976 μB
SCF iter   2: dr2=2.50e1  M=42.000 μB ∫|m|=43.314 μB
SCF iter   9: dr2=2.50e-3  M=42.000 μB ∫|m|=42.890 μB
SCF iter  16: F=-209069.967448 eV  dr2=2.59e-7  M=42.000 μB ∫|m|=42.913 μB
SCF converged after 16 iterations
Magnetization: 42.0000 μB (264.0000 up, 222.0000 down)
Absolute magnetization: 42.9088 μB (∫|ρ↑−ρ↓|, with the PAW one-centre terms)
E sigma→0 (E₀):  -209069.967448 eV

Our DFT code, spin-polarised r²SCAN+U with U in eV of Eu 2.83 (matched to HSE06), polymorph S268, seeded moments: last state (some lines and columns)
Crystal: 54 atoms, lattice volume = 1750.842 Å³
Starting moments: Σ|m| = 41.88 μB on 6 of 54 sites
SCF iter   1: dr2=6.76e1  M=42.000 μB ∫|m|=44.180 μB
SCF iter   2: dr2=2.52e1  M=42.000 μB ∫|m|=43.342 μB
SCF iter   7: dr2=2.48e-2  M=42.000 μB ∫|m|=42.951 μB
SCF iter  13: F=-209069.967443 eV  dr2=7.39e-6  M=42.000 μB ∫|m|=42.914 μB
SCF converged after 13 iterations
Magnetization: 42.0000 μB (264.0000 up, 222.0000 down)
Absolute magnetization: 42.9095 μB (∫|ρ↑−ρ↓|, with the PAW one-centre terms)
E sigma→0 (E₀):  -209069.967443 eV

Our DFT code, spin-polarised r²SCAN+U with U in eV of Eu 2.84 (matched to HSE06), polymorph S269, seeded moments: free atoms (some lines and columns)
Crystal: 18 atoms, lattice volume = 594.121 Å³
Starting moments: Σ|m| = 14 μB on 2 of 18 sites
SCF iter   1: F=-69671.986966 eV  dr2=3.13e1  M=14.000 μB ∫|m|=14.721 μB
SCF iter   2: F=-69682.522057 eV  dr2=1.20e1  M=14.000 μB ∫|m|=14.460 μB
SCF iter   8: F=-69690.057036 eV  dr2=1.90e-3  M=14.000 μB ∫|m|=14.294 μB
SCF iter  14: F=-69690.067881 eV  dr2=2.26e-7  M=14.000 μB ∫|m|=14.306 μB
SCF converged after 14 iterations
Magnetization: 14.0000 μB (88.0000 up, 74.0000 down)
Absolute magnetization: 14.3046 μB (∫|ρ↑−ρ↓|, with the PAW one-centre terms)
E sigma→0 (E₀):  -69690.067881 eV

Our DFT code, spin-polarised r²SCAN+U with U in eV of Eu 2.84 (matched to HSE06), polymorph S269, seeded moments: nominal charges (some lines and columns)
Crystal: 18 atoms, lattice volume = 594.121 Å³
Starting moments: Σ|m| = 13.3 μB on 2 of 18 sites
SCF iter   1: dr2=3.13e1  M=14.000 μB ∫|m|=14.682 μB
SCF iter   2: dr2=1.19e1  M=14.000 μB ∫|m|=14.456 μB
SCF iter   9: dr2=9.70e-4  M=14.000 μB ∫|m|=14.297 μB
SCF iter  16: F=-69690.067881 eV  dr2=8.35e-8  M=14.000 μB ∫|m|=14.306 μB
SCF converged after 16 iterations
Magnetization: 14.0000 μB (88.0000 up, 74.0000 down)
Absolute magnetization: 14.3046 μB (∫|ρ↑−ρ↓|, with the PAW one-centre terms)
E sigma→0 (E₀):  -69690.067881 eV

Our DFT code, spin-polarised r²SCAN+U with U in eV of Eu 2.84 (matched to HSE06), polymorph S269, seeded moments: last state (some lines and columns)
Crystal: 18 atoms, lattice volume = 594.121 Å³
Starting moments: Σ|m| = 13.96 μB on 2 of 18 sites
SCF iter   1: dr2=3.13e1  M=14.000 μB ∫|m|=14.719 μB
SCF iter   2: dr2=1.20e1  M=14.000 μB ∫|m|=14.461 μB
SCF iter   8: dr2=1.87e-3  M=14.000 μB ∫|m|=14.294 μB
SCF iter  15: F=-69690.067881 eV  dr2=1.53e-7  M=14.000 μB ∫|m|=14.306 μB
SCF converged after 15 iterations
Magnetization: 14.0000 μB (88.0000 up, 74.0000 down)
Absolute magnetization: 14.3046 μB (∫|ρ↑−ρ↓|, with the PAW one-centre terms)
E sigma→0 (E₀):  -69690.067881 eV

Our DFT code, spin-polarised r²SCAN+U with U in eV of Eu 2.84 (matched to HSE06), polymorph S271, seeded moments: free atoms (some lines and columns)
Crystal: 36 atoms, lattice volume = 1170.288 Å³
Starting moments: Σ|m| = 28 μB on 4 of 36 sites
SCF iter   1: F=-130604.995355 eV  dr2=8.90e3  M=13.800 μB ∫|m|=14.666 μB
SCF iter   2: F=-137266.134171 eV  dr2=1.98e3  M=16.955 μB ∫|m|=17.626 μB
SCF iter  42: F=-139374.336361 eV  dr2=1.93e0  M=8.000 μB ∫|m|=23.032 μB
SCF iter  83: F=-139375.694232 eV  dr2=2.46e-6  M=8.000 μB ∫|m|=22.911 μB
SCF converged after 83 iterations
Magnetization: 8.0000 μB (166.0000 up, 158.0000 down)
Absolute magnetization: 24.3960 μB (∫|ρ↑−ρ↓|, with the PAW one-centre terms)
E sigma→0 (E₀):  -139375.694232 eV

Our DFT code, spin-polarised r²SCAN+U with U in eV of Eu 2.84 (matched to HSE06), polymorph S271, seeded moments: nominal charges (some lines and columns)
Crystal: 36 atoms, lattice volume = 1170.288 Å³
Starting moments: Σ|m| = 26.6 μB on 4 of 36 sites
SCF iter   1: dr2=8.94e3  M=13.515 μB ∫|m|=14.360 μB
SCF iter   2: dr2=2.81e3  M=9.353 μB ∫|m|=10.076 μB
SCF iter  31: F=-138427.393026 eV  dr2=9.22e2  M=17.217 μB ∫|m|=19.660 μB
SCF iter  61: F=-139379.939689 eV  dr2=9.44e-6  M=28.000 μB ∫|m|=28.594 μB
SCF converged after 61 iterations
Magnetization: 28.0000 μB (176.0000 up, 148.0000 down)
Absolute magnetization: 28.5912 μB (∫|ρ↑−ρ↓|, with the PAW one-centre terms)
E sigma→0 (E₀):  -139379.939689 eV

Our DFT code, spin-polarised r²SCAN+U with U in eV of Eu 2.84 (matched to HSE06), polymorph S271, seeded moments: last state (some lines and columns)
Crystal: 36 atoms, lattice volume = 1170.288 Å³
Starting moments: Σ|m| = 27.92 μB on 4 of 36 sites
SCF iter   1: dr2=8.13e3  M=16.041 μB ∫|m|=16.889 μB
SCF iter   2: dr2=1.96e3  M=15.654 μB ∫|m|=16.268 μB
SCF iter  14: F=-139378.746233 eV  dr2=1.71e0  M=28.000 μB ∫|m|=28.606 μB
SCF iter  27: F=-139379.939692 eV  dr2=2.65e-7  M=28.000 μB ∫|m|=28.594 μB
SCF converged after 27 iterations
Magnetization: 28.0000 μB (176.0000 up, 148.0000 down)
Absolute magnetization: 28.5910 μB (∫|ρ↑−ρ↓|, with the PAW one-centre terms)
E sigma→0 (E₀):  -139379.939692 eV

Our DFT code, spin-polarised r²SCAN+U with U in eV of Eu 2.84 (matched to HSE06), polymorph S272, seeded moments: free atoms (some lines and columns)
Crystal: 36 atoms, lattice volume = 1171.366 Å³
Starting moments: Σ|m| = 28 μB on 4 of 36 sites
SCF iter   1: F=-130636.550714 eV  dr2=8.87e3  M=13.985 μB ∫|m|=14.897 μB
SCF iter   2: F=-137263.394694 eV  dr2=1.98e3  M=17.053 μB ∫|m|=17.764 μB
SCF iter  21: F=-139378.013082 eV  dr2=3.11e0  M=28.000 μB ∫|m|=28.712 μB
SCF iter  41: F=-139379.942593 eV  dr2=5.85e-6  M=28.000 μB ∫|m|=28.594 μB
SCF converged after 41 iterations
Magnetization: 28.0000 μB (176.0000 up, 148.0000 down)
Absolute magnetization: 28.5916 μB (∫|ρ↑−ρ↓|, with the PAW one-centre terms)
E sigma→0 (E₀):  -139379.942593 eV

Our DFT code, spin-polarised r²SCAN+U with U in eV of Eu 2.84 (matched to HSE06), polymorph S272, seeded moments: nominal charges (some lines and columns)
Crystal: 36 atoms, lattice volume = 1171.366 Å³
Starting moments: Σ|m| = 26.6 μB on 4 of 36 sites
SCF iter   1: dr2=8.91e3  M=13.747 μB ∫|m|=14.612 μB
SCF iter   2: dr2=1.97e3  M=16.858 μB ∫|m|=17.521 μB
SCF iter  42: F=-139297.336208 eV  dr2=8.41e1  M=27.229 μB ∫|m|=28.840 μB
SCF iter  83: F=-139379.942594 eV  dr2=1.60e-5  M=28.000 μB ∫|m|=28.594 μB
SCF converged after 83 iterations
Magnetization: 28.0000 μB (176.0000 up, 148.0000 down)
Absolute magnetization: 28.5914 μB (∫|ρ↑−ρ↓|, with the PAW one-centre terms)
E sigma→0 (E₀):  -139379.942594 eV

Our DFT code, spin-polarised r²SCAN+U with U in eV of Eu 2.84 (matched to HSE06), polymorph S272, seeded moments: last state (some lines and columns)
Crystal: 36 atoms, lattice volume = 1171.366 Å³
Starting moments: Σ|m| = 27.92 μB on 4 of 36 sites
SCF iter   1: dr2=8.22e3  M=15.880 μB ∫|m|=16.759 μB
SCF iter   2: dr2=1.96e3  M=15.731 μB ∫|m|=16.293 μB
SCF iter  15: F=-139377.254525 eV  dr2=3.05e0  M=28.000 μB ∫|m|=28.422 μB
SCF iter  28: F=-139379.942596 eV  dr2=1.58e-6  M=28.000 μB ∫|m|=28.594 μB
SCF converged after 28 iterations
Magnetization: 28.0000 μB (176.0000 up, 148.0000 down)
Absolute magnetization: 28.5912 μB (∫|ρ↑−ρ↓|, with the PAW one-centre terms)
E sigma→0 (E₀):  -139379.942596 eV
